# Inelastic neutron scattering: MgCu2Se3O8, polymorph S4

The nominal charges in MgCu2Se3O8 are Mg +2, Cu +1, Se +4 and O -2.

Inelastic neutron scattering of polymorph S4: peaks of a powder's coherent one-phonon spectrum at 20 K, from the learned potential's phonons, averaged over Q from 2 to 10 1/Å
A peak is a bin, 1.31 meV wide, that stands over three combined standard errors above the dip between it and any higher one. The search starts after the first bin that lies wholly above 0.1 THz, and at most the ten highest are listed.
| Energy (meV) | THz | S (fm² per meV and atom) | Standard error of S over ten batches of directions |
| --- | --- | --- | --- |
| 8.5 | 2.07 | 0.2382 | ±0.0022 |
| 19.1 | 4.61 | 0.1058 | ±0.0014 |
| 30.9 | 7.47 | 0.0556 | ±0.0009 |
| 33.5 | 8.10 | 0.0454 | ±0.0004 |
| 41.4 | 10.01 | 0.0436 | ±0.0006 |
| 50.6 | 12.23 | 0.0212 | ±0.0003 |
| 54.5 | 13.19 | 0.0203 | ±0.0004 |
| 58.5 | 14.14 | 0.0225 | ±0.0004 |
| 65.0 | 15.73 | 0.0182 | ±0.0003 |
| 70.3 | 17.00 | 0.0176 | ±0.0003 |

Limits and warnings
The bars cover the sampling alone. Incoherent scattering, absorption, scattering by several phonons and the modes' widths are left out, as is which Q and E an instrument can reach.
With the force constants interpolated between the supercell's own wave vectors, S4 has imaginary modes down to 0.23i THz, which are left out of any sum that meets them. At q = (0, −1/8, −1/8) in the conventional cell's reciprocal axes, interpolation gives 0.23i THz, and a supercell that holds that wave vector gives 0.35 THz. So that mode is an artefact of the interpolation.
For Mg in S4 43% of the rms force isn't harmonic at 600 K, so that element's motion is rough from there.
No separate long-range electric term is added to the phonons, so the splitting of longitudinal from transverse optical modes is missing at Γ and rough near it.

Wall time and hardware
The phonons, the pair distributions and the neutron spectra together, in the learned potential, for S4 (56 atoms in the cell): 135 s on one H100 and 20 CPU cores, both shared with up to five other calculations.
